# Excerpts of the magnetic runs: Be3V3Cu2IO12 (part 1 of 3)

The nominal charges in Be3V3Cu2IO12 are Be +2, V +5, Cu +2, I -1 and O -2.

Starting structure, polymorph S12, as r²SCAN+rVV10 relaxed it
atoms  volume (Å³ an atom)
42     15.636

Our DFT code, linear response in r²SCAN+U, polymorph S12, in a first state, with U in = Cu 4.0 eV, cell repeated 1×1×1
Crystal: 42 atoms, lattice volume = 656.707 Å³
Cu (atom 36 and its equivalents): n₀ = 9.2712, χ₀ = -0.0915 eV⁻¹, χ = -0.0703 eV⁻¹, U = 3.289 eV
Cu (atom 37 and its equivalents): n₀ = 9.7543, χ₀ = -0.0653 eV⁻¹, χ = -0.0429 eV⁻¹, U = 7.995 eV
Cu (atom 38 and its equivalents): n₀ = 9.2680, χ₀ = -0.0873 eV⁻¹, χ = -0.0684 eV⁻¹, U = 3.162 eV
Cu (atom 39 and its equivalents): n₀ = 9.7729, χ₀ = -0.0755 eV⁻¹, χ = -0.0451 eV⁻¹, U = 8.902 eV

Our DFT code, linear response in r²SCAN+U, polymorph S12, in the lowest state of the search below, with U in = Cu 5.84 eV, cell repeated 1×1×1
Crystal: 42 atoms, lattice volume = 656.707 Å³
Cu (atom 36 and its equivalents): n₀ = 9.2510, χ₀ = -0.0817 eV⁻¹, χ = -0.0655 eV⁻¹, U = 3.032 eV
Cu (atom 37 and its equivalents): n₀ = 9.7872, χ₀ = -0.0516 eV⁻¹, χ = -0.0360 eV⁻¹, U = 8.371 eV
Cu (atom 38 and its equivalents): n₀ = 9.2496, χ₀ = -0.0793 eV⁻¹, χ = -0.0643 eV⁻¹, U = 2.950 eV
Cu (atom 39 and its equivalents): n₀ = 9.8082, χ₀ = -0.0560 eV⁻¹, χ = -0.0368 eV⁻¹, U = 9.326 eV

U by element, polymorph S12. The U used comes from the state before the last search, as the mean over that element's sites, and the last column is how far it moves when recalculated in that search's lowest state.
This polymorph's U lies far from those of the other polymorphs and may be wrong, which would also change the cells relaxed with it and their couplings
element  U used (eV)  from             change (eV)
Cu       5.84         linear response  0.08

Occupation-matrix control in r²SCAN+U, polymorph S12, Cu with 9 electrons on two of the cell's four Cu ions, over which the whole cell's energy is shared, while the others start as they last ended: 5 of 5 starts converged, and the lowest 5 end within 1 meV an ion of each other
above lowest (eV an ion)  gap (eV)  moments (μB)
0.0000                    1.49      Cu |m| 0.00 to 0.72

Occupation-matrix control in r²SCAN+U, polymorph S12, Cu with 10 electrons on two of the cell's four Cu ions, over which the whole cell's energy is shared, while the others start as they last ended: 1 of 1 starts converged (the shell has 1 high-spin filling), and the lowest 1 are listed
start                                     above lowest (eV an ion)  gap (eV)  moments (μB)
↑ z2 xz yz x2-y2 xy, ↓ z2 xz yz x2-y2 xy  0.0000                    1.48      Cu |m| 0.00 to 0.72

Our DFT code, U-ramping in r²SCAN+U, polymorph S12 (some columns)
ramp step   1: up U = 0.0000 eV  F+E_penalty+E_count = -73317.46677404 eV  (n_scf = 32, accepted)
ramp step   2: up U = 0.2500 eV  F+E_penalty+E_count = -73317.30602195 eV  (n_scf = 13, accepted)
ramp step   3: up U = 0.5000 eV  F+E_penalty+E_count = -73317.14763571 eV  (n_scf = 13, accepted)
ramp step   4: up U = 1.0000 eV  F+E_penalty+E_count = -73316.83769939 eV  (n_scf = 14, accepted)
ramp step   5: up U = 1.5000 eV  F+E_penalty+E_count = -73316.53648502 eV  (n_scf = 13, accepted)
ramp step   6: up U = 2.2500 eV  F+E_penalty+E_count = -73316.10012165 eV  (n_scf = 14, accepted)
ramp step   7: up U = 3.0000 eV  F+E_penalty+E_count = -73315.68128008 eV  (n_scf = 14, accepted)
ramp step   8: up U = 3.7500 eV  F+E_penalty+E_count = -73315.27900617 eV  (n_scf = 13, accepted)
ramp step   9: up U = 4.5000 eV  F+E_penalty+E_count = -73314.89252499 eV  (n_scf = 14, accepted)
ramp step  10: up U = 5.2500 eV  F+E_penalty+E_count = -73314.52121013 eV  (n_scf = 14, accepted)
ramp step  11: up U = 5.8400 eV  F+E_penalty+E_count = -73314.23943856 eV  (n_scf = 14, accepted)

The routes to the ground state at that U, polymorph S12. Each is named for its start, which the run is free to leave. The fillings tried have the nominal charge's count of electrons, or one within an electron of it. Where none of them beat the state that the search began with, an element's lowest filling is that state's
route                          E (eV)        gap (eV)  moments (μB)
lowest of all                  -73314.23944  1.49      Cu +0.72,+0.00,+0.72,+0.00
each element's lowest filling  -73314.23942  1.483     Cu +0.71,+0.00,+0.72,+0.00
Our code's search              -73314.23944  1.49      Cu +0.72,+0.00,+0.72,+0.00
U-ramping                      -73314.23944  1.49      Cu +0.72,+0.00,+0.72,+0.00

The state that goes on, after relaxation of the cell and atoms in r²SCAN+U+D4, polymorph S12
state      atoms  volume (Å³ an atom)  space group  E (eV)        gap (eV)  moments (μB)
filling 1  42     15.659               P1           -73317.32311  1.689     Cu +0.71,+0.00,+0.71,+0.00

The primitive cell to which the supercells and wavevectors below refer, and its spins, polymorph S12
a =   8.3600  -0.0139  -0.0366  (Å; length 8.360)
b =   0.0150   8.7093   0.0072  (Å; length 8.709)
c =   0.3154   0.2468   9.0316  (Å; length 9.040)
element  fractional position   moment (μB)
Cu       0.7380 0.7722 0.7567  +0.71
Cu       0.2391 0.2669 0.2703  +0.71

Collinear spin orders in r²SCAN+U, polymorph S12: the lowest 14 of 22, each against parallel spins in its own supercell (rows of the matrix on the primitive cell)
supercell    spins  above parallel (meV a primitive cell)  gap (eV)
101/011/002  uddu   -0.132                                 1.71
200/010/001  uudd   -0.127                                 1.71
100/010/002  uudd   -0.122                                 1.71
100/020/001  uddu   -0.111                                 1.71
110/020/001  uudd   -0.104                                 1.71
101/010/002  uddu   -0.080                                 1.71
100/010/001  ud     -0.067                                 1.70
100/011/002  uudd   -0.036                                 1.71
100/010/002  uuud   -0.033                                 1.70
100/020/001  uuud   -0.033                                 1.70
200/010/001  uuud   -0.033                                 1.69
110/020/001  uuud   -0.031                                 1.69
101/010/002  uuud   -0.031                                 1.69
100/011/002  uuud   -0.030                                 1.70

The order that is called the lowest from here on, polymorph S12
uudd in 100/010/002
It lies 0.010 meV a primitive cell above uddu in 101/011/002, and is taken because a near-tie goes to the earlier supercell in a fixed list, and to parallel spins.

Heisenberg fit, E = −Σ J s·s′ over pairs of unit spins within 11.68 Å, polymorph S12: 22 orders, rms energy 0.068 meV, rms miss of an order that is left out 0.057 meV
pair   distance (Å)  pairs a cell  J (meV)         error (meV)
Cu–Cu  7.30–7.30     1             0.004           0.009
Cu–Cu  7.44–7.44     1             0.016           0.009
Cu–Cu  7.48–7.50     2             0.002           0.006
Cu–Cu  7.58–7.58     1             -0.006          0.008
Cu–Cu  7.64–7.65     2             -0.024          0.006
Cu–Cu  7.75–7.75     1             -0.001          0.008
Cu–Cu  8.36–8.36     2             -0.001          0.004
Cu–Cu  8.71–8.71     2             not determined
Cu–Cu  9.04–9.04     2             not determined

Our DFT code, HSE06, polymorph S12, the lowest order, run in supercell 100/010/002
Crystal: 84 atoms, lattice volume = 1315.355 Å³
Magnetization: 0.0000 μB (344.0000 up, 344.0000 down)
Absolute magnetization: 4.6728 μB (∫|ρ↑−ρ↓|, with the PAW one-centre terms)
E sigma→0 (E₀):  -146388.400754 eV

Our DFT code, HSE06, polymorph S12, a rival (ud in 100/010/001), run in supercell 100/010/002
Crystal: 84 atoms, lattice volume = 1315.355 Å³
Magnetization: 0.0000 μB (344.0000 up, 344.0000 down)
Absolute magnetization: 4.6744 μB (∫|ρ↑−ρ↓|, with the PAW one-centre terms)
E sigma→0 (E₀):  -146388.400707 eV

That rival above the lowest order, polymorph S12. It is the closest among the orders that fit one supercell with the lowest, kept their moments before the hybrid and differ from it in the fitted pairs' alignments. The hybrid's difference is rounded to a hundredth of a meV
functional  meV a primitive cell
r²SCAN+U    0.054
HSE06       0.020
other orders that lie below that rival in r²SCAN+U and weren't run in HSE06: 5, the nearest within 0.005 meV of the lowest

No Monte Carlo for polymorph S12, as the fit doesn't determine the couplings: the orders' rms energy is under a tenth of a meV
range of the orders' energies, a spin, over k_B (K): 1.11

The lowest order after its own relaxation in r²SCAN+U+D4, polymorph S12. A supercell has its own k-mesh, so this energy doesn't compare with the primitive cell's
state         atoms  volume (Å³ an atom)  space group  E (eV)         gap (eV)  moments (μB)
lowest order  84     15.659               P1           -146634.64647  1.7       Cu +0.71,+0.00,+0.71,-0.00,-0.71,-0.00,-0.71,+0.00



Our DFT code, the lowest of the runs with spin–orbit coupling, polymorph S12. Fully relativistic potentials give this energy a zero of its own.
  R²SCAN+U gives a shell that isn't half full too little orbital moment, in an f shell by several times, so its orbital and total
  moments here are unreliable
Magnetization: |M| = 0.0000 μB,  M = (+0.0000, +0.0000, -0.0000) μB
E sigma→0 (E₀):  -146555.529108 eV
--- Hubbard shell moments (per corrected site; Tr N in electrons; μ in μ_B) ---
  shell 0 (Cu): Tr N=9.2545  μ_S=(-0.0283, +0.4108, -0.5287)  μ_L=(+0.0003, +0.0180, -0.0221)  μ=(-0.0279, +0.4288, -0.5508)
  shell 1 (Cu): Tr N=9.8940  μ_S=(-0.0000, +0.0005, -0.0006)  μ_L=(-0.0000, +0.0001, -0.0001)  μ=(-0.0000, +0.0006, -0.0006)
  shell 2 (Cu): Tr N=9.2533  μ_S=(-0.0283, +0.4116, -0.5297)  μ_L=(-0.0003, +0.0188, -0.0213)  μ=(-0.0286, +0.4304, -0.5510)
  shell 3 (Cu): Tr N=9.8922  μ_S=(+0.0000, -0.0001, +0.0001)  μ_L=(-0.0000, -0.0000, +0.0000)  μ=(+0.0000, -0.0001, +0.0001)
  shell 4 (Cu): Tr N=9.2545  μ_S=(+0.0283, -0.4108, +0.5287)  μ_L=(-0.0003, -0.0180, +0.0221)  μ=(+0.0279, -0.4288, +0.5508)
  (the other shells' lines are left out)

Our DFT code, high-frequency dielectric tensor by linear response in HSE06, polymorph S12, and the hybrid's share of exact exchange
  3.112   -0.034    0.155
 -0.034    3.186   -0.117
  0.155   -0.117    3.724
3 / trace = 3 / 10.021 = 0.299
Our DFT code warned that the k-mesh looks too coarse for this response.

On the structure relaxed in r2SCAN+EpsX+D4, polymorph S12 (84 atoms, P1, 15.473 Å³ an atom). The gaps are between the points of a coarse k-mesh, and so are upper limits
method and order                E (eV)         gap (eV)  net moment (μB)  moments (μB)
r2SCAN+EpsX+D4, lowest order    -146569.1358   3.788     0.0              Cu +0.79,+0.00,+0.79,-0.00,-0.79,-0.00,-0.79,+0.00
r2SCAN+EpsX+D4, parallel spins  -146569.1357   3.787     4.0              Cu +0.79,+0.00,+0.79,+0.00,+0.79,+0.00,+0.79,+0.00
HSE06+D4, lowest order          -146400.97811  2.19      0.0              Cu +0.73,+0.00,+0.73,+0.00,-0.73,-0.00,-0.73,-0.00

The lowest order's own cell after that relaxation, and its moments over 0.3 μB, polymorph S12
a =   8.3481   0.0123   0.0017  (Å; length 8.348)
b =   0.0421   8.6133   0.0051  (Å; length 8.613)
c =   0.7143   0.4855  18.0765  (Å; length 18.097)
element  fractional position   moment (μB)
Cu       0.7326 0.7624 0.3771  +0.79
Cu       0.2449 0.2677 0.1347  +0.79
Cu       0.7326 0.7624 0.8771  -0.79
Cu       0.2449 0.2677 0.6347  -0.79

Starting structure, polymorph S11 (state S10), as r²SCAN+rVV10 relaxed it
atoms  volume (Å³ an atom)
42     15.382

Our DFT code, linear response in r²SCAN+U, polymorph S11, in a first state, with U in = Cu 4.0 eV, cell repeated 1×1×1
Crystal: 42 atoms, lattice volume = 646.027 Å³
Cu (atom 36 and its equivalents): n₀ = 9.8072, χ₀ = -0.0786 eV⁻¹, χ = -0.0443 eV⁻¹, U = 9.839 eV
Cu (atom 37 and its equivalents): n₀ = 9.2689, χ₀ = -0.0897 eV⁻¹, χ = -0.0698 eV⁻¹, U = 3.183 eV
Cu (atom 38 and its equivalents): n₀ = 9.7344, χ₀ = -0.1225 eV⁻¹, χ = -0.0570 eV⁻¹, U = 9.390 eV
Cu (atom 39 and its equivalents): n₀ = 9.2762, χ₀ = -0.0911 eV⁻¹, χ = -0.0699 eV⁻¹, U = 3.326 eV

Our DFT code, linear response in r²SCAN+U, polymorph S11, in the lowest state of the search below, with U in = Cu 6.43 eV, cell repeated 1×1×1
Crystal: 42 atoms, lattice volume = 646.027 Å³
Cu (atom 36 and its equivalents): n₀ = 9.8517, χ₀ = -0.0478 eV⁻¹, χ = -0.0312 eV⁻¹, U = 11.142 eV
Cu (atom 37 and its equivalents): n₀ = 9.2414, χ₀ = -0.0779 eV⁻¹, χ = -0.0636 eV⁻¹, U = 2.886 eV
Cu (atom 38 and its equivalents): n₀ = 9.7908, χ₀ = -0.0800 eV⁻¹, χ = -0.0443 eV⁻¹, U = 10.086 eV
Cu (atom 39 and its equivalents): n₀ = 9.2496, χ₀ = -0.0790 eV⁻¹, χ = -0.0638 eV⁻¹, U = 3.006 eV

U by element, polymorph S11. The U used comes from the state before the last search, as the mean over that element's sites, and the last column is how far it moves when recalculated in that search's lowest state.
This polymorph's U lies far from those of the other polymorphs and may be wrong, which would also change the cells relaxed with it and their couplings
element  U used (eV)  from             change (eV)
Cu       6.43         linear response  0.35

Occupation-matrix control in r²SCAN+U, polymorph S11, Cu with 10 electrons on two of the cell's four Cu ions, over which the whole cell's energy is shared, while the others start as they last ended: 1 of 1 starts converged (the shell has 1 high-spin filling), and the lowest 1 are listed
start                                     above lowest (eV an ion)  gap (eV)  moments (μB)
↑ z2 xz yz x2-y2 xy, ↓ z2 xz yz x2-y2 xy  0.0000                    1.34      Cu |m| 0.00 to 0.73

Occupation-matrix control in r²SCAN+U, polymorph S11, Cu with 9 electrons on two of the cell's four Cu ions, over which the whole cell's energy is shared, while the others start as they last ended: 5 of 5 starts converged (the shell has 5 high-spin fillings), and the lowest 5 are listed
start                                  above lowest (eV an ion)  gap (eV)  moments (μB)
↑ z2 xz yz x2-y2 xy, ↓ z2 xz yz xy     0.0000                    1.34      Cu |m| 0.00 to 0.73
↑ z2 xz yz x2-y2 xy, ↓ xz yz x2-y2 xy  0.0000                    1.34      Cu |m| 0.00 to 0.73
↑ z2 xz yz x2-y2 xy, ↓ z2 xz yz x2-y2  0.0000                    1.34      Cu |m| 0.00 to 0.73
↑ z2 xz yz x2-y2 xy, ↓ z2 xz x2-y2 xy  0.0000                    1.34      Cu |m| 0.00 to 0.73
↑ z2 xz yz x2-y2 xy, ↓ z2 yz x2-y2 xy  1.7632                    0.64      Cu |m| 0.00 to 0.87

Our DFT code, U-ramping in r²SCAN+U, polymorph S11 (some columns)
ramp step   1: up U = 0.0000 eV  F+E_penalty+E_count = -73317.59983517 eV  (n_scf = 29, accepted)
ramp step   2: up U = 0.2500 eV  F+E_penalty+E_count = -73317.43605314 eV  (n_scf = 13, accepted)
ramp step   3: up U = 0.5000 eV  F+E_penalty+E_count = -73317.27490979 eV  (n_scf = 13, accepted)
ramp step   4: up U = 1.0000 eV  F+E_penalty+E_count = -73316.96026781 eV  (n_scf = 15, accepted)
ramp step   5: up U = 1.5000 eV  F+E_penalty+E_count = -73316.65540959 eV  (n_scf = 13, accepted)
ramp step   6: up U = 2.2500 eV  F+E_penalty+E_count = -73316.21552188 eV  (n_scf = 14, accepted)
ramp step   7: up U = 3.0000 eV  F+E_penalty+E_count = -73315.79539610 eV  (n_scf = 14, accepted)
ramp step   8: up U = 3.7500 eV  F+E_penalty+E_count = -73315.39394654 eV  (n_scf = 14, accepted)
ramp step   9: up U = 4.5000 eV  F+E_penalty+E_count = -73315.01023660 eV  (n_scf = 14, accepted)
ramp step  10: up U = 5.2500 eV  F+E_penalty+E_count = -73314.64345506 eV  (n_scf = 14, accepted)
ramp step  11: up U = 6.0000 eV  F+E_penalty+E_count = -73314.29290388 eV  (n_scf = 15, accepted)
ramp step  12: up U = 6.4300 eV  F+E_penalty+E_count = -73314.09900853 eV  (n_scf = 14, accepted)

The routes to the ground state at that U, polymorph S11. Each is named for its start, which the run is free to leave. The fillings tried have the nominal charge's count of electrons, or one within an electron of it. Where none of them beat the state that the search began with, an element's lowest filling is that state's
route                          E (eV)        gap (eV)  moments (μB)
lowest of all                  -73314.09901  1.341     Cu +0.00,+0.73,+0.00,+0.72
each element's lowest filling  -73314.099    1.341     Cu +0.00,+0.73,+0.00,+0.72
Our code's search              -73314.09901  1.341     Cu +0.00,+0.73,+0.00,+0.72
U-ramping                      -73314.09901  1.341     Cu +0.00,+0.73,+0.00,+0.72

The state that goes on, after relaxation of the cell and atoms in r²SCAN+U+D4, polymorph S11
state      atoms  volume (Å³ an atom)  space group  E (eV)        gap (eV)  moments (μB)
filling 1  42     15.583               P1           -73317.14182  1.667     Cu +0.00,+0.73,+0.00,+0.72

The primitive cell to which the supercells and wavevectors below refer, and its spins, polymorph S11
a =   8.3260  -0.1111   0.0022  (Å; length 8.327)
b =   0.2346   8.6337  -0.0594  (Å; length 8.637)
c =   0.4071   0.3942   9.0990  (Å; length 9.117)
element  fractional position   moment (μB)
Cu       0.7520 0.7647 0.7526  +0.73
Cu       0.2470 0.2674 0.2556  +0.72

Collinear spin orders in r²SCAN+U, polymorph S11: the lowest 14 of 22, each against parallel spins in its own supercell (rows of the matrix on the primitive cell)
supercell    spins  above parallel (meV a primitive cell)  gap (eV)
100/010/002  uddu   -0.123                                 1.67
100/020/001  uudd   -0.096                                 1.67
101/011/002  uudd   -0.090                                 1.67
100/010/001  ud     -0.087                                 1.67
110/020/001  uudd   -0.086                                 1.67
200/010/001  uddu   -0.084                                 1.67
101/010/002  uddu   -0.056                                 1.67
100/011/002  uddu   -0.053                                 1.67
100/010/002  uuud   -0.044                                 1.67
100/020/001  uuud   -0.044                                 1.67
200/010/001  uuud   -0.043                                 1.67
101/011/002  uuud   -0.043                                 1.67
101/010/002  uuud   -0.043                                 1.67
100/011/002  uuud   -0.043                                 1.67

The order that is called the lowest from here on, polymorph S11
uddu in 100/010/002

Heisenberg fit, E = −Σ J s·s′ over pairs of unit spins within 11.73 Å, polymorph S11: 22 orders, rms energy 0.059 meV, rms miss of an order that is left out 0.031 meV
pair   distance (Å)  pairs a cell  J (meV)         error (meV)
Cu–Cu  7.33–7.33     1             -0.003          0.005
Cu–Cu  7.38–7.38     1             0.005           0.005
Cu–Cu  7.44–7.44     1             -0.011          0.005
Cu–Cu  7.49–7.49     1             0.010           0.005
Cu–Cu  7.54–7.54     2             -0.018          0.003
Cu–Cu  7.77–7.78     2             -0.003          0.003
Cu–Cu  8.33–8.33     2             -0.000          0.002
Cu–Cu  8.64–8.64     2             -0.000          0.002
Cu–Cu  9.12–9.12     2             not determined

Our DFT code, HSE06, polymorph S11, the lowest order, run in supercell 100/010/002
Crystal: 84 atoms, lattice volume = 1309.004 Å³
Magnetization: 0.0000 μB (344.0000 up, 344.0000 down)
Absolute magnetization: 4.6877 μB (∫|ρ↑−ρ↓|, with the PAW one-centre terms)
E sigma→0 (E₀):  -146388.533703 eV

Our DFT code, HSE06, polymorph S11, a rival (ud in 100/010/001), run in supercell 100/010/002
Crystal: 84 atoms, lattice volume = 1309.004 Å³
Magnetization: 0.0000 μB (344.0000 up, 344.0000 down)
Absolute magnetization: 4.6899 μB (∫|ρ↑−ρ↓|, with the PAW one-centre terms)
E sigma→0 (E₀):  -146388.533647 eV

That rival above the lowest order, polymorph S11. It is the closest among the orders that fit one supercell with the lowest, kept their moments before the hybrid and differ from it in the fitted pairs' alignments. The hybrid's difference is rounded to a hundredth of a meV
functional  meV a primitive cell
r²SCAN+U    0.036
HSE06       0.030
other orders that lie below that rival in r²SCAN+U and weren't run in HSE06: 2, the nearest within 0.027 meV of the lowest

No Monte Carlo for polymorph S11, as the fit doesn't determine the couplings: the orders' rms energy is under a tenth of a meV
range of the orders' energies, a spin, over k_B (K): 0.927

The lowest order after its own relaxation in r²SCAN+U+D4, polymorph S11. A supercell has its own k-mesh, so this energy doesn't compare with the primitive cell's
state         atoms  volume (Å³ an atom)  space group  E (eV)         gap (eV)  moments (μB)
lowest order  84     15.583               P1           -146634.28388  1.671     Cu +0.00,+0.73,-0.00,-0.72,-0.00,-0.73,+0.00,+0.72



Our DFT code, the lowest of the runs with spin–orbit coupling, polymorph S11. Fully relativistic potentials give this energy a zero of its own.
  R²SCAN+U gives a shell that isn't half full too little orbital moment, in an f shell by several times, so its orbital and total
  moments here are unreliable
Magnetization: |M| = 0.0000 μB,  M = (+0.0000, +0.0000, +0.0000) μB
E sigma→0 (E₀):  -146555.159229 eV
--- Hubbard shell moments (per corrected site; Tr N in electrons; μ in μ_B) ---
  shell 0 (Cu): Tr N=9.8848  μ_S=(-0.0001, -0.0005, +0.0009)  μ_L=(-0.0001, -0.0001, +0.0001)  μ=(-0.0002, -0.0006, +0.0010)
  shell 1 (Cu): Tr N=9.2426  μ_S=(-0.0836, -0.3264, +0.5967)  μ_L=(-0.0049, -0.0142, +0.0255)  μ=(-0.0885, -0.3405, +0.6222)
  shell 2 (Cu): Tr N=9.8913  μ_S=(+0.0000, +0.0000, -0.0000)  μ_L=(-0.0000, +0.0000, -0.0000)  μ=(-0.0000, +0.0000, -0.0001)
  shell 3 (Cu): Tr N=9.2495  μ_S=(+0.0827, +0.3229, -0.5904)  μ_L=(+0.0038, +0.0136, -0.0247)  μ=(+0.0864, +0.3365, -0.6151)
  shell 4 (Cu): Tr N=9.8848  μ_S=(+0.0001, +0.0005, -0.0009)  μ_L=(+0.0001, +0.0001, -0.0001)  μ=(+0.0002, +0.0006, -0.0010)
  (the other shells' lines are left out)

Our DFT code, high-frequency dielectric tensor by linear response in HSE06, polymorph S11, and the hybrid's share of exact exchange
  3.110   -0.004    0.120
 -0.004    3.292   -0.188
  0.120   -0.188    3.677
3 / trace = 3 / 10.079 = 0.298
Our DFT code warned that the k-mesh looks too coarse for this response.

On the structure relaxed in r2SCAN+EpsX+D4, polymorph S11 (84 atoms, P1, 15.313 Å³ an atom). The gaps are between the points of a coarse k-mesh, and so are upper limits
method and order                E (eV)         gap (eV)  net moment (μB)  moments (μB)
r2SCAN+EpsX+D4, lowest order    -146569.30871  3.424     0.0              Cu +0.00,+0.79,+0.00,-0.78,-0.00,-0.79,-0.00,+0.78
r2SCAN+EpsX+D4, parallel spins  -146569.30864  3.421     4.0              Cu +0.00,+0.79,+0.00,+0.78,+0.00,+0.79,+0.00,+0.78
HSE06+D4, lowest order          -146400.96528  2.192     0.0              Cu +0.00,+0.73,-0.00,-0.72,-0.00,-0.73,+0.00,+0.72

The lowest order's own cell after that relaxation, and its moments over 0.3 μB, polymorph S11
a =   8.3062  -0.1497   0.0049  (Å; length 8.308)
b =   0.1926   8.5349  -0.0225  (Å; length 8.537)
c =   0.8155   0.8527  18.1346  (Å; length 18.173)
element  fractional position   moment (μB)
Cu       0.7547 0.7629 0.3763  +0.79
Cu       0.2492 0.2683 0.1283  -0.78
Cu       0.7547 0.7629 0.8763  -0.79
Cu       0.2492 0.2683 0.6283  +0.78

Starting structure, polymorph S19, as r²SCAN+rVV10 relaxed it
atoms  volume (Å³ an atom)
42     15.474

Our DFT code, linear response in r²SCAN+U, polymorph S19, in a first state, with U in = Cu 4.0 eV, cell repeated 1×1×1
Crystal: 42 atoms, lattice volume = 649.903 Å³
Cu (atom 36 and its equivalents): n₀ = 9.8183, χ₀ = -0.0690 eV⁻¹, χ = -0.0407 eV⁻¹, U = 10.088 eV
Cu (atom 37 and its equivalents): n₀ = 9.2685, χ₀ = -0.0897 eV⁻¹, χ = -0.0694 eV⁻¹, U = 3.259 eV
Cu (atom 38 and its equivalents): n₀ = 9.7607, χ₀ = -0.0698 eV⁻¹, χ = -0.0439 eV⁻¹, U = 8.442 eV
Cu (atom 39 and its equivalents): n₀ = 9.2729, χ₀ = -0.0886 eV⁻¹, χ = -0.0688 eV⁻¹, U = 3.242 eV

Our DFT code, linear response in r²SCAN+U, polymorph S19, in the lowest state of the search below, with U in = Cu 6.26 eV, cell repeated 1×1×1
Crystal: 42 atoms, lattice volume = 649.903 Å³
Cu (atom 36 and its equivalents): n₀ = 9.8571, χ₀ = -0.0446 eV⁻¹, χ = -0.0297 eV⁻¹, U = 11.302 eV
Cu (atom 37 and its equivalents): n₀ = 9.2435, χ₀ = -0.0785 eV⁻¹, χ = -0.0637 eV⁻¹, U = 2.967 eV
Cu (atom 38 and its equivalents): n₀ = 9.8017, χ₀ = -0.0510 eV⁻¹, χ = -0.0350 eV⁻¹, U = 8.989 eV
Cu (atom 39 and its equivalents): n₀ = 9.2493, χ₀ = -0.0784 eV⁻¹, χ = -0.0636 eV⁻¹, U = 2.972 eV

U by element, polymorph S19. The U used comes from the state before the last search, as the mean over that element's sites, and the last column is how far it moves when recalculated in that search's lowest state.
This polymorph's U lies far from those of the other polymorphs and may be wrong, which would also change the cells relaxed with it and their couplings
element  U used (eV)  from             change (eV)
Cu       6.26         linear response  0.3

Occupation-matrix control in r²SCAN+U, polymorph S19, Cu with 10 electrons on two of the cell's four Cu ions, over which the whole cell's energy is shared, while the others start as they last ended: 1 of 1 starts converged (the shell has 1 high-spin filling), and the lowest 1 are listed
start                                     above lowest (eV an ion)  gap (eV)  moments (μB)
↑ z2 xz yz x2-y2 xy, ↓ z2 xz yz x2-y2 xy  0.0000                    1.73      Cu |m| 0.00 to 0.73

Occupation-matrix control in r²SCAN+U, polymorph S19, Cu with 9 electrons on two of the cell's four Cu ions, over which the whole cell's energy is shared, while the others start as they last ended: 5 of 5 starts converged (the shell has 5 high-spin fillings), and the lowest 5 are listed
start                                  above lowest (eV an ion)  gap (eV)  moments (μB)
↑ z2 xz yz x2-y2 xy, ↓ z2 xz yz xy     0.0000                    1.72      Cu |m| 0.00 to 0.72
↑ z2 xz yz x2-y2 xy, ↓ xz yz x2-y2 xy  0.0000                    1.73      Cu |m| 0.00 to 0.72
↑ z2 xz yz x2-y2 xy, ↓ z2 xz yz x2-y2  0.0000                    1.73      Cu |m| 0.00 to 0.72
↑ z2 xz yz x2-y2 xy, ↓ z2 xz x2-y2 xy  0.0000                    1.73      Cu |m| 0.00 to 0.72
↑ z2 xz yz x2-y2 xy, ↓ z2 yz x2-y2 xy  1.7651                    0.64      Cu |m| 0.00 to 0.85

Our DFT code, U-ramping in r²SCAN+U, polymorph S19 (some columns)
ramp step   1: up U = 0.0000 eV  F+E_penalty+E_count = -73317.47812130 eV  (n_scf = 30, accepted)
ramp step   2: up U = 0.2500 eV  F+E_penalty+E_count = -73317.32068638 eV  (n_scf = 13, accepted)
ramp step   3: up U = 0.5000 eV  F+E_penalty+E_count = -73317.16576010 eV  (n_scf = 13, accepted)
ramp step   4: up U = 1.0000 eV  F+E_penalty+E_count = -73316.86314381 eV  (n_scf = 14, accepted)
ramp step   5: up U = 1.5000 eV  F+E_penalty+E_count = -73316.56974017 eV  (n_scf = 13, accepted)
ramp step   6: up U = 2.2500 eV  F+E_penalty+E_count = -73316.14590169 eV  (n_scf = 14, accepted)
ramp step   7: up U = 3.0000 eV  F+E_penalty+E_count = -73315.74039285 eV  (n_scf = 13, accepted)
ramp step   8: up U = 3.7500 eV  F+E_penalty+E_count = -73315.35206463 eV  (n_scf = 13, accepted)
ramp step   9: up U = 4.5000 eV  F+E_penalty+E_count = -73314.97994439 eV  (n_scf = 14, accepted)
ramp step  10: up U = 5.2500 eV  F+E_penalty+E_count = -73314.62321678 eV  (n_scf = 15, accepted)
ramp step  11: up U = 6.0000 eV  F+E_penalty+E_count = -73314.28121290 eV  (n_scf = 15, accepted)
ramp step  12: up U = 6.2600 eV  F+E_penalty+E_count = -73314.16598753 eV  (n_scf = 12, accepted)

The routes to the ground state at that U, polymorph S19. Each is named for its start, which the run is free to leave. The fillings tried have the nominal charge's count of electrons, or one within an electron of it. Where none of them beat the state that the search began with, an element's lowest filling is that state's
route                          E (eV)        gap (eV)  moments (μB)
lowest of all                  -73314.16599  1.726     Cu +0.00,+0.72,+0.00,+0.72
each element's lowest filling  -73314.16597  1.73      Cu +0.00,+0.73,+0.00,+0.72
Our code's search              -73314.16599  1.725     Cu +0.00,+0.72,+0.00,+0.72
U-ramping                      -73314.16599  1.726     Cu +0.00,+0.72,+0.00,+0.72

The state that goes on, after relaxation of the cell and atoms in r²SCAN+U+D4, polymorph S19
state      atoms  volume (Å³ an atom)  space group  E (eV)        gap (eV)  moments (μB)
filling 1  42     15.507               P1           -73317.16416  1.844     Cu +0.00,+0.72,+0.00,+0.72

The primitive cell to which the supercells and wavevectors below refer, and its spins, polymorph S19
a =   8.3491   0.0510   0.0050  (Å; length 8.349)
b =   0.1919   8.6252   0.0123  (Å; length 8.627)
c =   0.2999   0.2820   9.0462  (Å; length 9.056)
element  fractional position   moment (μB)
Cu       0.7502 0.7656 0.7591  +0.72
Cu       0.2385 0.2654 0.2625  +0.72

Collinear spin orders in r²SCAN+U, polymorph S19: the lowest 14 of 22, each against parallel spins in its own supercell (rows of the matrix on the primitive cell)
supercell    spins  above parallel (meV a primitive cell)  gap (eV)
100/010/002  uddu   -0.086                                 1.85
110/020/001  uudd   -0.055                                 1.85
100/010/001  ud     -0.050                                 1.85
100/011/002  uddu   -0.050                                 1.85
100/020/001  uudd   -0.050                                 1.85
200/010/001  uudd   -0.040                                 1.85
101/011/002  uudd   -0.038                                 1.85
101/010/002  uudd   -0.036                                 1.85
200/010/001  uuud   -0.027                                 1.84
110/020/001  uuud   -0.027                                 1.84
100/020/001  uuud   -0.026                                 1.85
100/010/002  uuud   -0.026                                 1.85
101/011/002  uuud   -0.026                                 1.84
101/010/002  uuud   -0.025                                 1.84

The order that is called the lowest from here on, polymorph S19
uddu in 100/010/002

Heisenberg fit, E = −Σ J s·s′ over pairs of unit spins within 11.75 Å, polymorph S19: 22 orders, rms energy 0.036 meV, rms miss of an order that is left out 0.023 meV
pair   distance (Å)  pairs a cell  J (meV)         error (meV)
Cu–Cu  7.34–7.34     1             -0.005          0.004
Cu–Cu  7.38–7.38     1             -0.010          0.004
Cu–Cu  7.41–7.41     1             not determined
Cu–Cu  7.49–7.49     2             -0.002          0.003
Cu–Cu  7.52–7.52     1             not determined
Cu–Cu  7.72–7.72     1             not determined
Cu–Cu  7.79–7.79     1             not determined
Cu–Cu  8.35–8.35     2             not determined
Cu–Cu  8.63–8.63     2             not determined
Cu–Cu  9.06–9.06     2             not determined

Our DFT code, HSE06, polymorph S19, the lowest order, run in supercell 100/010/002
Crystal: 84 atoms, lattice volume = 1302.628 Å³
Magnetization: 0.0000 μB (344.0000 up, 344.0000 down)
Absolute magnetization: 4.6889 μB (∫|ρ↑−ρ↓|, with the PAW one-centre terms)
E sigma→0 (E₀):  -146388.258650 eV

Our DFT code, HSE06, polymorph S19, a rival (ud in 100/010/001), run in supercell 100/010/002
Crystal: 84 atoms, lattice volume = 1302.628 Å³
Magnetization: 0.0000 μB (344.0000 up, 344.0000 down)
Absolute magnetization: 4.6900 μB (∫|ρ↑−ρ↓|, with the PAW one-centre terms)
E sigma→0 (E₀):  -146388.258598 eV

That rival above the lowest order, polymorph S19. It is the closest among the orders that fit one supercell with the lowest, kept their moments before the hybrid and differ from it in the fitted pairs' alignments. The hybrid's difference is rounded to a hundredth of a meV
functional  meV a primitive cell
r²SCAN+U    0.036
HSE06       0.030
other orders that lie below that rival in r²SCAN+U and weren't run in HSE06: 1, the nearest within 0.031 meV of the lowest

No Monte Carlo for polymorph S19, as the fit doesn't determine the couplings: the orders' rms energy is under a tenth of a meV
range of the orders' energies, a spin, over k_B (K): 0.695

The lowest order after its own relaxation in r²SCAN+U+D4, polymorph S19. A supercell has its own k-mesh, so this energy doesn't compare with the primitive cell's
state         atoms  volume (Å³ an atom)  space group  E (eV)         gap (eV)  moments (μB)
lowest order  84     15.507               P1           -146634.32848  1.848     Cu +0.00,+0.72,+0.00,-0.72,-0.00,-0.72,-0.00,+0.72



Our DFT code, the lowest of the runs with spin–orbit coupling, polymorph S19. Fully relativistic potentials give this energy a zero of its own.
  R²SCAN+U gives a shell that isn't half full too little orbital moment, in an f shell by several times, so its orbital and total
  moments here are unreliable
Magnetization: |M| = 0.0000 μB,  M = (+0.0000, +0.0000, -0.0000) μB
E sigma→0 (E₀):  -146555.178230 eV
--- Hubbard shell moments (per corrected site; Tr N in electrons; μ in μ_B) ---
  shell 0 (Cu): Tr N=9.8911  μ_S=(-0.0001, -0.0005, +0.0008)  μ_L=(-0.0001, -0.0001, +0.0001)  μ=(-0.0002, -0.0006, +0.0008)
  shell 1 (Cu): Tr N=9.2461  μ_S=(-0.0722, -0.3698, +0.5655)  μ_L=(-0.0031, -0.0158, +0.0237)  μ=(-0.0753, -0.3856, +0.5892)
  shell 2 (Cu): Tr N=9.9025  μ_S=(-0.0001, -0.0003, +0.0006)  μ_L=(-0.0000, -0.0000, +0.0001)  μ=(-0.0001, -0.0004, +0.0006)
  shell 3 (Cu): Tr N=9.2503  μ_S=(+0.0720, +0.3688, -0.5639)  μ_L=(+0.0037, +0.0150, -0.0244)  μ=(+0.0756, +0.3838, -0.5884)
  shell 4 (Cu): Tr N=9.8911  μ_S=(+0.0001, +0.0005, -0.0008)  μ_L=(+0.0001, +0.0001, -0.0001)  μ=(+0.0002, +0.0006, -0.0008)
  (the other shells' lines are left out)

Our DFT code, high-frequency dielectric tensor by linear response in HSE06, polymorph S19, and the hybrid's share of exact exchange
  3.069    0.030    0.088
  0.030    3.242   -0.179
  0.088   -0.179    3.772
3 / trace = 3 / 10.082 = 0.298
Our DFT code warned that the k-mesh looks too coarse for this response.

On the structure relaxed in r2SCAN+EpsX+D4, polymorph S19 (84 atoms, P1, 15.427 Å³ an atom). The gaps are between the points of a coarse k-mesh, and so are upper limits
method and order                E (eV)         gap (eV)  net moment (μB)  moments (μB)
r2SCAN+EpsX+D4, lowest order    -146569.30296  3.829     0.0              Cu +0.00,+0.79,+0.00,-0.78,-0.00,-0.79,-0.00,+0.78
r2SCAN+EpsX+D4, parallel spins  -146569.30288  3.822     4.0              Cu +0.00,+0.79,+0.00,+0.78,+0.00,+0.79,+0.00,+0.78
HSE06+D4, lowest order          -146400.97115  2.295     0.0              Cu +0.00,+0.73,+0.00,-0.73,-0.00,-0.73,-0.00,+0.73

The lowest order's own cell after that relaxation, and its moments over 0.3 μB, polymorph S19
a =   8.3277   0.0105  -0.0018  (Å; length 8.328)
b =   0.1496   8.6210   0.0007  (Å; length 8.622)
c =   0.5809   0.5371  18.0508  (Å; length 18.068)
element  fractional position   moment (μB)
Cu       0.7469 0.7601 0.3783  +0.79
Cu       0.2438 0.2689 0.1293  -0.78
Cu       0.7469 0.7601 0.8783  -0.79
Cu       0.2438 0.2689 0.6293  +0.78

Starting structure, polymorph S2, as r²SCAN+rVV10 relaxed it
atoms  volume (Å³ an atom)
42     14.424

Our DFT code, linear response in r²SCAN+U, polymorph S2, in a first state, with U in = Cu 4.0 eV, cell repeated 1×1×1
Crystal: 42 atoms, lattice volume = 605.801 Å³
Cu (atom 36 and its equivalents): n₀ = 9.4193, χ₀ = -0.1328 eV⁻¹, χ = -0.0890 eV⁻¹, U = 3.712 eV
Cu (atom 37 and its equivalents): n₀ = 9.3741, χ₀ = -0.1374 eV⁻¹, χ = -0.0913 eV⁻¹, U = 3.677 eV
Cu (atom 38 and its equivalents): n₀ = 9.2755, χ₀ = -0.0883 eV⁻¹, χ = -0.0688 eV⁻¹, U = 3.223 eV
Cu (atom 39 and its equivalents): n₀ = 9.3377, χ₀ = -0.1196 eV⁻¹, χ = -0.0844 eV⁻¹, U = 3.485 eV

Our DFT code, linear response in r²SCAN+U, polymorph S2, in the lowest state of the search below, with U in = Cu 3.52 eV, cell repeated 1×1×1
Crystal: 42 atoms, lattice volume = 605.801 Å³
Cu (atom 36 and its equivalents): n₀ = 9.4203, χ₀ = -0.1339 eV⁻¹, χ = -0.0893 eV⁻¹, U = 3.726 eV
Cu (atom 37 and its equivalents): n₀ = 9.3775, χ₀ = -0.1392 eV⁻¹, χ = -0.0918 eV⁻¹, U = 3.708 eV
Cu (atom 38 and its equivalents): n₀ = 9.2787, χ₀ = -0.0903 eV⁻¹, χ = -0.0697 eV⁻¹, U = 3.281 eV
Cu (atom 39 and its equivalents): n₀ = 9.3416, χ₀ = -0.1218 eV⁻¹, χ = -0.0852 eV⁻¹, U = 3.526 eV

U by element, polymorph S2. The U used comes from the state before the last search, as the mean over that element's sites, and the last column is how far it moves when recalculated in that search's lowest state
element  U used (eV)  from             change (eV)
Cu       3.52         linear response  0.04

Occupation-matrix control in r²SCAN+U, polymorph S2, Cu with 9 electrons: 5 of 5 starts converged, and the lowest 5 end within 1 meV an ion of each other
above lowest (eV an ion)  gap (eV)  moments (μB)
0.0000                    1.11      Cu |m| 0.56 to 0.68 I +0.21,+0.17

Our DFT code, U-ramping in r²SCAN+U, polymorph S2 (some columns)
ramp step   1: up U = 0.0000 eV  F+E_penalty+E_count = -73318.01142045 eV  (n_scf = 27, accepted)
ramp step   2: up U = 0.2500 eV  F+E_penalty+E_count = -73317.84353263 eV  (n_scf = 12, accepted)
ramp step   3: up U = 0.5000 eV  F+E_penalty+E_count = -73317.67702878 eV  (n_scf = 12, accepted)
ramp step   4: up U = 1.0000 eV  F+E_penalty+E_count = -73317.34795493 eV  (n_scf = 13, accepted)
ramp step   5: up U = 1.5000 eV  F+E_penalty+E_count = -73317.02380698 eV  (n_scf = 13, accepted)
ramp step   6: up U = 2.2500 eV  F+E_penalty+E_count = -73316.54611794 eV  (n_scf = 14, accepted)
ramp step   7: up U = 3.0000 eV  F+E_penalty+E_count = -73316.07790552 eV  (n_scf = 14, accepted)
ramp step   8: up U = 3.5200 eV  F+E_penalty+E_count = -73315.75849715 eV  (n_scf = 13, accepted)

The routes to the ground state at that U, polymorph S2. Each is named for its start, which the run is free to leave. The fillings tried have the nominal charge's count of electrons, or one within an electron of it. Where none of them beat the state that the search began with, an element's lowest filling is that state's
route                          E (eV)        gap (eV)  moments (μB)
lowest of all                  -73315.7585   1.111     Cu +0.56,+0.58,+0.68,+0.62 I +0.21,+0.17
each element's lowest filling  -73315.75849  1.111     Cu +0.56,+0.58,+0.68,+0.62 I +0.21,+0.17
Our code's search              -73315.7585   1.112     Cu +0.56,+0.58,+0.68,+0.62 I +0.21,+0.17
U-ramping                      -73315.7585   1.111     Cu +0.56,+0.58,+0.68,+0.62 I +0.21,+0.17

The state that goes on, after relaxation of the cell and atoms in r²SCAN+U+D4, polymorph S2
state      atoms  volume (Å³ an atom)  space group  E (eV)        gap (eV)  moments (μB)
filling 1  42     14.502               P1           -73318.75521  1.101     Cu +0.56,+0.58,+0.68,+0.63 I +0.21,+0.17

The primitive cell to which the supercells and wavevectors below refer, and its spins, polymorph S2
a =   8.1032   0.0152  -0.0050  (Å; length 8.103)
b =   0.2324   8.2071   0.0090  (Å; length 8.210)
c =   0.0886   0.2738   9.1595  (Å; length 9.164)
element  fractional position   moment (μB)
Cu       0.2366 0.2451 0.2462  +0.56
Cu       0.2169 0.7915 0.2189  +0.58
Cu       0.7281 0.7610 0.7481  +0.68
Cu       0.3547 0.2866 0.6274  +0.63

Collinear spin orders in r²SCAN+U, polymorph S2: the lowest 14 of 34, each against parallel spins in its own supercell (rows of the matrix on the primitive cell)
supercell    spins     above parallel (meV a primitive cell)  gap (eV)
100/010/002  uuuudddd  -0.002                                 1.12
200/010/001  uuuudddd  0.194                                  1.13
101/010/002  uuuudddd  0.373                                  1.14
100/011/002  udduduud  1.202                                  1.16
100/010/001  uudu      2.105                                  1.12
100/020/001  uduududd  2.315                                  1.16
101/011/002  uduududd  2.841                                  1.17
100/010/001  uudd      7.888                                  1.14
200/010/001  uuuddddu  9.606                                  1.16
100/011/002  ududdudu  9.623                                  1.16
100/010/001  uuud      9.849                                  1.14
100/020/001  ududdudu  10.157                                 1.14
100/011/002  udddduuu  11.442                                 1.16
100/020/001  udddduuu  11.461                                 1.14

The order that is called the lowest from here on, polymorph S2
uuuu in 100/010/001
It lies 0.002 meV a primitive cell above uuuudddd in 100/010/002, and is taken because a near-tie goes to the earlier supercell in a fixed list, and to parallel spins.
